# A search for the whole electrode reaction for S2: HfMo3F22

Its self-consistent runs, the preliminary ones and those for corrections included. Energies and band edges depend on the cutoff and k-points, and different programs and functionals share no zero
| Program | Functional | Cutoff (eV) | Cell | Å³/atom | k-points | Energy (eV) | Pressure (GPa) | Largest force (eV/Å) |
| --- | --- | --- | --- | --- | --- | --- | --- | --- |
| VASP | r2scan+rvv10 (spin) | 500 | Hf4F16 | 11.810 | 11 | −317.80547 |  | 0.0531 |
| VASP | r2scan+rvv10 | 600 | Hf4F16 | 11.557 | 6 | −317.78259 | 0.008 | 0.0222 |
| VASP | r2scan+rvv10 | 600 | Hf4F16 | 11.557 | 32 | −317.78367 | 0.045 | 0.0213 |
| VASP | r2scan+rvv10 (spin) | 500 | Mo4F24 | 13.980 | 8 | −249.80265 |  | 0.0553 |
| VASP | r2scan+rvv10 | 600 | Mo4F24 | 13.336 | 6 | −249.78988 | −0.036 | 0.0077 |
| VASP | r2scan+rvv10 | 600 | Mo4F24 | 13.336 | 16 | −249.79214 | 0.004 | 0.0087 |
| VASP | r2scan+rvv10 (spin) | 500 | Hf6F24 | 12.062 | 8 | −476.41559 |  | 0.1046 |
| VASP | r2scan+rvv10 | 600 | Hf6F24 | 11.857 | 6 | −476.40001 | 0.163 | 0.0254 |
| VASP | r2scan+rvv10 | 600 | Hf6F24 | 11.857 | 21 | −476.40094 | 0.191 | 0.0243 |
| VASP | r2scan+rvv10 (spin) | 500 | Li1F1 | 8.176 | 20 | −13.27824 |  | 0.0000 |
| VASP | r2scan+rvv10 | 600 | Li1F1 | 7.865 | 16 | −13.28396 | 0.098 | 0.0000 |
| VASP | r2scan+rvv10 | 600 | Li1F1 | 7.865 | 56 | −13.28395 | −0.220 | 0.0000 |
| VASP | r2scan+rvv10 (spin) | 500 | Hf2Mo4 | 17.834 | 8 | −202.64188 |  | 0.0000 |
| VASP | r2scan+rvv10 | 600 | Hf2Mo4 | 17.786 | 8 | −202.68257 | 0.049 | 0.0000 |
| VASP | r2scan+rvv10 (spin) | 500 | Hf2Mo4 | 17.786 | 16 | −202.53816 |  | 0.0000 |
| VASP | r2scan+rvv10 | 500 | Hf2Mo4 | 17.786 | 16 | −202.53817 |  | 0.0000 |
| VASP | r2scan+rvv10 | 600 | Hf2Mo4 | 17.786 | 22 | −202.56406 | −0.095 | 0.0000 |
| VASP | r2scan+rvv10 (spin) | 500 | Mo1 | 15.892 | 20 | −26.58680 |  | 0.0000 |
| VASP | r2scan+rvv10 | 600 | Mo1 | 15.582 | 56 | −26.61728 | 0.386 | 0.0000 |
| VASP | r2scan+rvv10 (spin) | 500 | Mo1 | 15.582 | 104 | −26.62213 |  | 0.0000 |
| VASP | r2scan+rvv10 | 500 | Mo1 | 15.582 | 104 | −26.62213 |  | 0.0000 |
| VASP | r2scan+rvv10 | 600 | Mo1 | 15.582 | 256 | −26.64450 | −0.410 | 0.0000 |
